# A search for the first reaction for S40: Na2Li2TiSiF12

Its self-consistent runs, the preliminary ones and those for corrections included. Energies and band edges depend on the cutoff and k-points, and different programs and functionals share no zero
| Program | Functional | Cutoff (eV) | Cell | Å³/atom | k-points | Energy (eV) | Pressure (GPa) | Largest force (eV/Å) |
| --- | --- | --- | --- | --- | --- | --- | --- | --- |
| VASP | r2scan+rvv10 (spin) | 500 | Li4Ti2F12 | 10.523 | 9 | −143.53589 |  | 0.0385 |
| VASP | r2scan+rvv10 | 600 | Li4Ti2F12 | 10.349 | 6 | −143.55449 | −0.008 | 0.0038 |
| VASP | r2scan+rvv10 | 600 | Li4Ti2F12 | 10.349 | 18 | −143.55454 | −0.084 | 0.0045 |
| VASP | r2scan+rvv10 (spin) | 500 | Li6Si3F18 | 9.631 | 10 | −193.22215 |  | 0.0430 |
| VASP | r2scan+rvv10 | 600 | Li6Si3F18 | 9.460 | 6 | −193.21027 | −0.025 | 0.0088 |
| VASP | r2scan+rvv10 | 600 | Li6Si3F18 | 9.460 | 19 | −193.21031 | −0.156 | 0.0083 |
| VASP | r2scan+rvv10 (spin) | 500 | Na6Ti3F18 | 13.632 | 6 | −209.46399 |  | 0.0530 |
| VASP | r2scan+rvv10 | 600 | Na6Ti3F18 | 13.264 | 3 | −209.42937 | 0.018 | 0.0052 |
| VASP | r2scan+rvv10 | 600 | Na6Ti3F18 | 13.264 | 14 | −209.43341 | 0.083 | 0.0051 |
| VASP | r2scan+rvv10 (spin) | 500 | Si4H16 | 13.736 | 10 | −89.34451 |  | 0.0574 |
| VASP | r2scan+rvv10 | 600 | Si4H16 | 12.224 | 6 | −89.45381 | 0.112 | 0.0251 |
| VASP | r2scan+rvv10 | 600 | Si4H16 | 12.224 | 30 | −89.45343 | −0.008 | 0.0248 |
| VASP | r2scan+rvv10 (spin) | 500 | Li1H1F2 | 8.334 | 28 | −23.05743 |  | 0.1039 |
| VASP | r2scan+rvv10 | 600 | Li1H1F2 | 8.149 | 16 | −23.04864 | 0.025 | 0.0003 |
| VASP | r2scan+rvv10 | 600 | Li1H1F2 | 8.149 | 80 | −23.04884 | −0.257 | 0.0013 |
| VASP | r2scan+rvv10 (spin) | 500 | Na2Ti1H2F8 | 11.196 | 14 | −89.13137 |  | 0.1458 |
| VASP | r2scan+rvv10 | 600 | Na2Ti1H2F8 | 10.770 | 10 | −89.16604 | −0.005 | 0.0076 |
| VASP | r2scan+rvv10 | 600 | Na2Ti1H2F8 | 10.770 | 46 | −89.16704 | 0.035 | 0.0078 |
| VASP | r2scan+rvv10 (spin) | 500 | F12H8Li4 | 8.421 | 12 | −130.56890 |  | 0.1755 |
| VASP | r2scan+rvv10 | 600 | F12H8Li4 | 7.961 | 9 | −130.67247 | −0.023 | 0.0252 |
| VASP | r2scan+rvv10 | 600 | F12H8Li4 | 7.961 | 30 | −130.67184 | −0.221 | 0.0123 |
| VASP | r2scan+rvv10 (spin) | 500 | Na6Li2Ti4F24 | 12.930 | 6 | −281.24898 |  | 0.0505 |
| VASP | r2scan+rvv10 | 600 | Na6Li2Ti4F24 | 12.587 | 3 | −281.21520 | 0.011 | 0.0094 |
| VASP | r2scan+rvv10 | 600 | Na6Li2Ti4F24 | 12.587 | 12 | −281.22526 | 0.100 | 0.0095 |
